# Local structure and the atoms' vibrations: Ge2Bi3Sb3F32, polymorph S10

The nominal charges in Ge2Bi3Sb3F32 are Ge +4, Bi +3, Sb +5 and F -1.

Local structure and the atoms' vibrations of polymorph S10: near contacts, from the learned potential's harmonic phonons
| Pair | Contacts in the primitive cell | Mean length (Å) | Static variance (Å²) | Thermal σ² at 20 K (Å²) | At 300 K | Range of lengths (Å) | Range of σ² at 300 K |
| --- | --- | --- | --- | --- | --- | --- | --- |
| Ge–F | 11 | 1.776 | 0.0034 | 0.0020 | 0.0026 | 1.681 to 1.831 | 0.0015 to 0.0034 |
| Sb–F | 18 | 1.882 | 0.0010 | 0.0017 | 0.0019 | 1.837 to 1.932 | 0.0015 to 0.0024 |
| Bi–F | 26 | 2.404 | 0.0257 | 0.0035 | 0.0108 | 2.104 to 2.759 | 0.0039 to 0.0185 |

The atoms' vibrations in S10, where β is the reduced partition function ratio for a nominal isotope one unit heavier than the element's mean mass
| Element | Kinetic energy at 300 K (meV) | Mean force constant (N/m) | 1000 ln β per mass unit at 300 K | At 600 K |
| --- | --- | --- | --- | --- |
| F | 48.54 | 164 | 18.88 | 5.11 |
| Ge | 48.78 | 655 | 5.25 | 1.44 |
| Sb | 46.68 | 865 | 2.49 | 0.68 |
| Bi | 40.05 | 217 | 0.23 | 0.06 |

Limits and warnings
The motion is harmonic, so the peaks are symmetric. These values have no error bar of their own.
With the force constants interpolated between the supercell's own wave vectors, S10 has imaginary modes down to 0.21i THz, which are left out of any sum that meets them. At q = (0, 0, 1/6) in the conventional cell's reciprocal axes, interpolation gives 0.21i THz, and a supercell that holds that wave vector gives 0.19 THz. So that mode is an artefact of the interpolation.
In S10 54% of the rms force at 600 K isn't harmonic, so its values at that temperature and above are rough.
For F in S10 44% of the rms force isn't harmonic at 300 K, so that element's motion is rough from there.
No separate long-range electric term is added to the phonons, so the splitting of longitudinal from transverse optical modes is missing at Γ and rough near it.

Wall time and hardware
The phonons, the pair distributions and the neutron spectra together, in the learned potential, for S10 (40 atoms in the cell): 68 s on one H100 and 20 CPU cores, both shared with up to five other calculations.
